# Thermal expansion and heat capacity: Ba5MgZnFeAgBr18, polymorph S40

The nominal charges in Ba5MgZnFeAgBr18 are Ba +2, Mg +2, Zn +2, Fe +2, Ag +2 and Br -1.

Thermal expansion and heat capacity of polymorph S40, from harmonic phonons in the learned potential
| At 300 K | Value | Error bar | The bar covers |
| --- | --- | --- | --- |
| Volume expansion, first order (10⁻⁶/K) | 76.6 | ±12.2 | supercell, mesh and strain; the two theories; the potential against DFT |
| Volume expansion, quasi-harmonic over volume (10⁻⁶/K) | 69.8 | ±9.2 | the two theories; the fit's range; the potential against DFT |
| Grüneisen parameter, αBV/Cv | 1.10 | ±0.17 | supercell, mesh and strain; the two theories; the potential against DFT |
| Cp (J/(K mol of atoms)) | 25.24 | ±0.22 | supercell, mesh and strain; the expansion's bar |
| Vibrational entropy (J/(K mol of atoms)) | 47.18 | ±0.14 | supercell, mesh and strain; the potential against DFT |
| Static bulk modulus (GPa) | 18.3 | ±0.2 | supercell, mesh and strain; the potential against DFT |
| Bulk modulus, quasi-harmonic over volume (GPa) | 16.2 | ±0.8 | the fit's range; the potential against DFT |
| Cp (J/(g K)) | 0.287 | ±0.002 | supercell, mesh and strain; the expansion's bar |
| Debye temperature of the hot limit, from the mean square frequency (K) | 228 | not calculated | nothing |

Linear expansion of S40 at 300 K, to first order (10⁻⁶/K)
| Run | Along a | Along b | Along c | Least principal value | Middle | Greatest |
| --- | --- | --- | --- | --- | --- | --- |
| Main | 20.0 | 43.4 | 23.7 | −19.9 | 26.5 | 70.0 |
| Repeated with other settings | 28.7 | 41.9 | 19.7 | 10.0 | 31.7 | 45.1 |

Against temperature
| T (K) | Volume expansion, first order (10⁻⁶/K) | Volume expansion, quasi-harmonic over volume (10⁻⁶/K) | Cp, first order (J/(g K)) | Bulk modulus, quasi-harmonic over volume (GPa) |
| --- | --- | --- | --- | --- |
| 100 | 67.6 | 72.6 | 0.233 | 16.9 |
| 200 | 75.1 | 74.5 | 0.274 | 16.4 |
| 300 | 76.6 | 69.8 | 0.287 | 16.2 |
| 400 | 77.2 | 63.6 | 0.294 | 16.2 |

Sources of the error bar on the first-order volume expansion of S40, added in quadrature
| Source | Arithmetic | Change (10⁻⁶/K) |
| --- | --- | --- |
| supercell, mesh and strain | 86.80 − 76.64 | 10.16 |
| the two theories | 69.81 − 76.64 | −6.83 |
| the potential against DFT | 76.64 × (1.01²/1.02 − 1) | 0.01 |

Limits and warnings
No bar covers anharmonicity beyond the quasi-harmonic level or the functional's error. The test against DFT enters only as overall ratios of the forces in a fixed cell, and strains nothing, so the potential's error can be far over these bars, most of all in the bulk modulus.
The potential has no spins, so magnetic order, its heat capacity and its coupling to the lattice are left out.
In S40 55% of the rms force at 600 K isn't harmonic, so its values at that temperature and above are rough.
For Ag in S40 56% of the rms force isn't harmonic at 300 K, so that element's motion is rough from there.
No separate long-range electric term is added to the phonons, so the splitting of longitudinal from transverse optical modes is missing at Γ and rough near it.
Values above room temperature assume that the phase survives.

Wall time and hardware
The relaxation and the phonons at rest, under strain and at each volume, with their tests, in the learned potential, for S40 (27 atoms in the cell): 29 s on one H100 and 20 CPU cores, both shared with up to five other calculations.
